# Optical properties: Y2Ti3Pb3H30, polymorph S27

The nominal charges in Y2Ti3Pb3H30 are Y +3, Ti +4, Pb +4 and H -1.

Optical properties of Y2Ti3Pb3H30 in polymorph S27
Structure: S27 (P1), 38 atoms
Method: independent electrons in r²SCAN+rVV10, with an assumed damping of 0.1 eV
Left out: excitons, local fields (not in the ±; a field response has them), transitions that need a phonon, spin–orbit coupling in the spectrum, bands over 22 eV up, off-diagonal parts between bands


VASP, squared plasma energy along x, y, z (eV²; no gap; filling smeared by 0.2 eV; no spin)
9×9×2: 8.976, 8.586, 0.000
10×10×2: 3.419, 7.139, 0.000
11×10×2: 4.442, 5.207, 0.000
mean: 5.612, 6.977, -0.000
used in its place: principal plasma energies from a separate interpolation of the bands in BoltzTraP2 (their errors aren't in the ± below), along their own axes: under 0.01 eV along (0.01, 0.00, 1.00), 2.196 eV along (1.00, 0.00, -0.01) and 2.322 eV along (0.00, 1.00, 0.00)
no free electrons' plasma edge (ε₁ is already positive at 0.1 eV) along: z

Highest prominent peak of the loss function below 22 eV
15.8 eV: 1.29

Colour of reflected daylight (CIELAB)
L* 71, a* -1, b* 1

Values (of the mean spectrum of three close k-meshes; ± is their scatter, and at least the last digit; the count along a₃ wasn't varied)
Plasma energy of the free electrons, as a root mean square (eV): 1.85
Least principal plasma energy (eV): 0.00
Greatest principal plasma energy (eV): 2.32
Plasma edge along x, where ε₁ first rises through zero (eV): 0.70 ± 0.30
Plasma edge along y, where ε₁ first rises through zero (eV): 4.45 ± 1.72
Reflectance at 193 nm (%): 11.8 ± 0.1
Reflectance at 450 nm (%): 41.3 ± 1.4
Reflectance at 589 nm (%): 42.3 ± 1.1
Reflectance at 1550 nm (%): 53.0 ± 1.2

Wall time and hardware
Rough PBE steps, only to start the orbitals (for the spectrum; the 2 starts that it took to settle the electrons), in VASP at 600 eV, 38 atoms of S27 (P1), 52 k-points, 104 bands: 1431 s on 16 CPU cores (AMD EPYC)
r²SCAN+rVV10, self-consistent (for the spectrum; the 2 passes that it took to settle the electrons), in VASP at 600 eV, 38 atoms of S27 (P1), 52 k-points, 104 bands: 6170 s on 16 CPU cores (AMD EPYC)
r²SCAN+rVV10, dielectric function at the held density (for the spectrum), in VASP at 600 eV, 38 atoms of S27 (P1), 82 k-points, 224 bands: 744 s on 16 CPU cores (AMD EPYC)
r²SCAN+rVV10, dielectric function at the held density (for the spectrum), in VASP at 600 eV, 38 atoms of S27 (P1), 104 k-points, 224 bands: 953 s on 16 CPU cores (AMD EPYC)
r²SCAN+rVV10, dielectric function at the held density (for the spectrum), in VASP at 600 eV, 38 atoms of S27 (P1), 112 k-points, 224 bands: 1013 s on 16 CPU cores (AMD EPYC)

Further known sources of error: the limited number of empty bands.
